# A search for hops corrected by DFT for S69: Be2VBr8

Its self-consistent runs
| Program | Functional | Cutoff (eV) | Cell | Å³/atom | k-points | Energy (eV) | Pressure (GPa) | Largest force (eV/Å) |
| --- | --- | --- | --- | --- | --- | --- | --- | --- |
| VASP | r2scan+rvv10 (spin, charge -2) | 600 | Be9V5Br40 | 30.021 | 2 | −693.54434 | 1.721 | 0.5930 |
| VASP | r2scan+rvv10 (spin, charge -2) | 600 | Be9V5Br40 | 30.021 | 2 | −693.61259 | 1.182 | 0.1921 |
| VASP | r2scan+rvv10 (spin, charge -2) | 600 | Be9V5Br40 | 30.021 | 2 | −693.73895 | 1.169 | 0.1243 |
| VASP | r2scan+rvv10 (spin, charge -2) | 600 | Be9V5Br40 | 30.021 | 2 | −693.55283 | 1.705 | 0.5861 |
| VASP | r2scan+rvv10 (spin, charge -2) | 600 | Be9V5Br40 | 30.021 | 2 | −693.73171 | 1.198 | 0.2163 |
| VASP | r2scan+rvv10 (spin, charge -2) | 600 | Be9V5Br40 | 30.021 | 2 | −693.75913 | 1.179 | 0.0518 |
| VASP | r2scan+rvv10 (spin, charge -2) | 600 | Be9V5Br40 | 30.021 | 2 | −692.95615 | 1.585 | 0.5777 |
| VASP | r2scan+rvv10 (spin, charge -2) | 600 | Be9V5Br40 | 30.021 | 2 | −693.17410 | 1.120 | 0.1797 |
| VASP | r2scan+rvv10 (spin, charge -2) | 600 | Be9V5Br40 | 30.021 | 2 | −692.89703 | 1.048 | 0.2704 |
| VASP | r2scan+rvv10 (spin, charge -2) | 600 | Be9V5Br40 | 30.021 | 2 | −693.21157 | 1.107 | 0.2769 |
| VASP | r2scan+rvv10 (spin, charge -2) | 600 | Be9V5Br40 | 30.021 | 2 | −693.24341 | 1.104 | 0.3442 |
| VASP | r2scan+rvv10 (spin, charge -2) | 600 | Be9V5Br40 | 30.021 | 2 | −692.86671 | 1.584 | 0.5092 |
| VASP | r2scan+rvv10 (spin, charge -2) | 600 | Be9V5Br40 | 30.021 | 2 | −693.15477 | 1.174 | 0.1465 |
| VASP | r2scan+rvv10 (spin, charge -2) | 600 | Be9V5Br40 | 30.021 | 2 | −693.20117 | 1.072 | 0.0878 |
| VASP | r2scan+rvv10 (spin, charge -2) | 600 | Be9V5Br40 | 30.021 | 2 | −693.22980 | 1.073 | 0.3147 |
